# The study of a defect in HSE06 for S2: La2Cr5O18

Its self-consistent runs, the preliminary ones and those for corrections included. Energies and band edges depend on the cutoff and k-points, and different programs and functionals share no zero. A gap that is reported also takes in k-points off these meshes
| Program | Functional | Cutoff (eV) | Cell | Å³/atom | k-points | Energy (eV) | Band edges on its mesh (eV) | Pressure (GPa) | Largest force (eV/Å) |
| --- | --- | --- | --- | --- | --- | --- | --- | --- | --- |
| Our DFT code | r2scan+rvv10 | 500 | La2Cr5O18 | 15.098 | 12 | −39672.66312 | 3.1479 5.6714 | 0.123 | 0.0867 |
| Our DFT code | r2scan+rvv10 | 500 | La2Cr5O18 | 15.100 | 12 | −39672.66451 | 3.1485 5.6799 | −0.003 | 0.0024 |
| Our DFT code | r2scan+rvv10 | 500 | La2Cr5O18 | 15.100 | 33 | −39672.66445 | 3.1485 5.6799 | −0.003 | 0.0024 |
| Our DFT code | r2scan (the frozen core as stored) | 500 | La2Cr5O18 | 15.100 | 12 | −39686.65113 | 3.1589 5.6911 | 0.842 | 0.0585 |
| Our DFT code | r2scan (the frozen core as stored) | 500 | La2Cr5O18 | 15.100 | 33 | −39686.65107 | 3.1589 5.6911 | 0.842 | 0.0585 |
| Our DFT code | r2scan (the frozen core as stored) | 500 | La2Cr5O18 | 15.100 | 33 | −39686.65107 | 3.1589 5.6911 |  |  |
| Our DFT code | hse06 (the frozen core as stored) | 500 | La2Cr5O18 | 15.100 | 12 | −39604.06336 | 2.4876 6.1148 |  |  |
| Our DFT code | r2scan (the frozen core as stored) | 500 | La2Cr5O18 | 15.100 | 24 | −39686.65107 | 3.1585 5.7008 | 0.842 | 0.0585 |
| VASP | r2scan | 420 | La2Cr5O18 | 15.100 | 24 | −299.26527 |  | −1.486 | 0.2487 |
| VASP | r2scan+rvv10 | 420 | La2Cr5O18 | 15.100 | 24 | −293.09963 |  | −2.302 | 0.3041 |
| Our DFT code | r2scan | 500 | La2Cr5O18 | 15.100 | 12 | −39686.63739 | 3.1601 5.6932 | 0.868 | 0.0520 |
| Our DFT code | r2scan | 500 | La2Cr5O18 | 15.100 | 33 | −39686.63734 | 3.1601 5.6932 | 0.868 | 0.0520 |
| Our DFT code | r2scan | 500 | La2Cr5O18 | 15.100 | 12 | −39686.63739 | 3.1601 5.6932 |  |  |
| Our DFT code | r2scan | 500 | La2Cr5O18 | 15.100 | 14 | −39686.63725 | 3.1597 5.7292 |  |  |
| VASP | r2scan+rvv10 | 420 | La2Cr5O18 | 15.100 | 24 | −293.09963 |  | −2.303 | 0.3041 |

Its other runs
| Program | Run | Functional | Cutoff or basis | Atoms | k-mesh | Charge | Energy (eV) | Levels round the gap (eV) |
| --- | --- | --- | --- | --- | --- | --- | --- | --- |
| VASP | supercell | pbesol | 300 eV | 75 | one point |  | −614.82317 | 1.145 1.155 3.274 3.372 |
| VASP | supercell | pbesol | 300 eV | 75 | one point | +1 | −620.80831 | 1.134 1.167 3.095 3.207 |
| VASP | supercell | pbesol | 300 eV | 75 | one point | -1 | −614.49783 | 1.235 3.210 3.330 3.424 |
| VASP | supercell | pbesol | 300 eV | 75 | one point | -1 | −614.49525 | 1.237 3.205 3.331 3.424 |
| VASP | supercell | pbesol | 300 eV | 75 | one point | -1 | −614.49642 | 1.237 3.209 3.330 3.424 |
| VASP | supercell | pbesol | 300 eV | 75 | one point | -1 | −614.49783 | 1.235 3.208 3.329 3.424 |
| VASP | supercell | pbesol | 300 eV | 75 | one point | -1 | −614.49289 | 1.236 3.207 3.335 3.425 |
| VASP | supercell | pbesol | 300 eV | 75 | one point |  | −617.71662 | 1.202 3.092 3.224 3.332; 1.161 1.202 3.222 3.309 |
| VASP | supercell | pbesol | 300 eV | 75 | one point |  | −617.71350 | 1.198 3.093 3.229 3.332; 1.160 1.198 3.223 3.312 |
| VASP | supercell | r2scan+rvv10 | 420 eV | 75 | one point |  | −879.34014 | 0.554 0.578 3.094 3.186 |
| VASP | supercell | r2scan+rvv10 | 420 eV | 75 | one point | +1 | −873.93551 | 0.521 0.562 2.904 3.015 |
| VASP | supercell distorted for a carrier | pbesol | 300 eV | 75 | one point | +1 | −620.41160 | 1.186 1.239 2.471 2.761 |
| VASP | supercell distorted for a carrier | pbesol | 300 eV | 75 | one point | +1 | −620.12268 | 1.155 1.192 2.556 3.002 |
| VASP | supercell distorted for a carrier | pbesol | 300 eV | 75 | one point | +1 | −620.24469 | 1.176 1.236 2.580 2.856 |
| VASP | supercell distorted for a carrier | pbesol | 300 eV | 75 | one point | +1 | −620.47640 | 1.178 1.186 2.656 2.899 |
| VASP | supercell distorted for a carrier | r2scan+rvv10 | 420 eV | 75 | one point | +1 | −873.42020 | 0.595 0.656 2.022 2.351 |
| VASP | supercell distorted for a carrier | r2scan+rvv10 | 420 eV | 75 | one point | +1 | −873.49072 | 0.586 0.600 2.250 2.525 |
| VASP | supercell | pbesol | 300 eV | 75 | one point | +1 | −620.81003 | 1.133 1.168 3.090 3.206 |
| VASP | supercell | pbesol | 300 eV | 75 | one point | +1 | −620.81018 | 1.133 1.165 3.092 3.207 |
| VASP | supercell | pbesol | 300 eV | 75 | one point |  | −614.80960 | 1.148 1.169 3.276 3.378 |
| VASP | supercell | hse06 | 420 eV | 75 | one point | +1 | −753.19199 | −0.161 −0.116 3.325 3.449 |
| VASP | supercell | hse06 | 420 eV | 75 | one point |  | −746.67270 | −0.122 −0.090 3.534 3.633 |
| VASP | supercell | hse06 | 420 eV | 75 | one point |  | −750.68858 | −0.015 1.578 3.380 3.492; −0.125 0.012 3.379 3.492 |
